# Thermal conductivity of the lattice: Lu3B8Sb5O24, polymorph S75

The nominal charges in Lu3B8Sb5O24 are Lu +3, B +3, Sb +3 and O -2.

Thermal conductivity of the lattice of polymorph S75, from three-phonon and isotope scattering in the learned potential (phono3py, relaxation times, with the terms between branches)
| T (K) | Mean over directions (W/(m K)) | Share from coherence between branches |
| --- | --- | --- |
| 100 | 1.88 | 9% |
| 200 | 1.19 | 32% |
| 300 | 1.04 | 49% |
| 600 | 0.972 | 72% |
| 900 | 0.968 | 81% |

At 300 K, in W/(m K)
| Mean | Error bar | Along a | Along b | Along c | Mean with 30 nm grains |
| --- | --- | --- | --- | --- | --- |
| 1.0 | ±0.3 | 1.11 | 1.06 | 1.02 | 0.897 |

Sources of the error bar of S75, added in quadrature
| Source | Arithmetic | Change (W/(m K)) |
| --- | --- | --- |
| Mesh, carried on to an endless one | (1.045 − 0.883)/(∛(125/36) − 1) | 0.315 |
| Range of the constants | 0.876 − 0.883 | −0.007 |

Diffusivity κ/C and effusivity √(κC) of S75, from the mean conductivity and the harmonic heat capacity
| T (K) | κ (W/(m K)) | C (MJ/(m³ K)) | Diffusivity (mm²/s) | Effusivity (W √s/(m² K)) |
| --- | --- | --- | --- | --- |
| 100 | 1.88 | 1.07 | 1.76 | 1420 |
| 300 | 1.04 | 2.30 | 0.454 | 1550 |
| 600 | 0.972 | 3.00 | 0.324 | 1710 |

The modes of S75 at 300 K, with medians weighted by the heat carried as particles
| Median frequency (THz) | Speed (km/s) | Lifetime (ps) | Mean free path (nm) |
| --- | --- | --- | --- |
| 1.3 | 2.28 | 3.4 | 8.0 |

Anharmonicity of S75
| T (K) | Width ÷ frequency, capped at 100%, mean by heat capacity | Heat capacity in overdamped modes | Anharmonic share of the rms force |
| --- | --- | --- | --- |
| 100 | 1.2% | 0.0% | 21% |
| 300 | 3.6% | 0.0% | 25% |
| 600 | 6.4% | 0.0% | 33% |

Limits and warnings
The bar is the mean's alone, and covers the mesh and the range of the third-order constants, but those constants weren't tested against DFT for S75. It doesn't cover the harmonic supercell's size, four-phonon scattering, the shift of frequencies with temperature or defects, which may matter more.
In S75 a coarser mesh changes the value at 300 K by −16%, so it isn't converged to better than that.
With the force constants interpolated between the supercell's own wave vectors, S75 has imaginary modes down to 0.06i THz, which are left out of any sum that meets them. At q = (−1/23, −1/23, 1/23) in the conventional cell's reciprocal axes, interpolation gives 0.06i THz, and a supercell that holds that wave vector gives 0.26 THz. So that mode is an artefact of the interpolation.
For Sb in S75 43% of the rms force isn't harmonic at 600 K, so that element's motion is rough from there.
No separate long-range electric term is added to the phonons, so the splitting of longitudinal from transverse optical modes is missing at Γ and rough near it.
The values are for a perfect crystal, and assume that the phase survives at each temperature.

Wall time and hardware
The test of anharmonicity, the third-order constants and phono3py's three runs, in the learned potential, for S75 (40 atoms in the cell): 891 s on one H100 and 20 CPU cores, both shared with up to five other calculations.


